# The linear electro-optic effect: CaAlSClO, polymorph S2

The nominal charges in CaAlSClO are Ca +2, Al +3, S -2, Cl -1 and O -2.

The modes are from r²SCAN+rVV10, and the response to a field from r²SCAN, in our DFT code.

A field changes the inverse of ε∞ by r times the field, which is the linear electro-optic effect. In a field too fast for the crystal to change its shape, r has two parts. The electrons' is −4d/n⁴ along a principal axis, from the second-harmonic tensor d that was calculated with the piezoelectricity. In pm/V, with the light's pairs xx, yy, zz, yz, xz and xy as rows and the field along x, y and z as columns, it is:

```
-0.350  -0.010   0.013
 0.036   0.304  -0.019
-0.028   0.028   0.019
-0.002  -0.019   0.027
 0.014  -0.002  -0.027
-0.012   0.037  -0.002
```

The ions' part comes from modes that both carry a dipole p and have a Raman tensor R. A field E moves the mode by p·E/ω², which changes ε∞ by 4πR/V times that. The dipoles and tensors are those calculated for the infrared and Raman spectra. Each mode gives the following to r₂₂, the largest entry of the whole, and to its own largest entry, in pm/V:

| cm⁻¹ | Symmetry | Size of p (e/√amu) | Size of R (Å²/√amu) | To r₂₂ | Its largest |
| --- | --- | --- | --- | --- | --- |
| 40.4 | A | 0.1138 | 0.208 | 0.1055 | 0.2611 |
| 40.9 | A | 0.0681 | 0.242 | -0.0016 | 0.1601 |
| 48.4 | A | 0.0534 | 0.272 | -0.0030 | 0.1035 |
| 50.6 | A | 0.0242 | 0.226 | -0.0087 | 0.0321 |
| 53.5 | A | 0.0182 | 0.217 | 0.0122 | 0.0165 |
| 59.3 | A | 0.1786 | 0.241 | 0.1766 | 0.2184 |
| 61.9 | A | 0.1050 | 0.303 | -0.0001 | 0.1246 |
| 64.7 | A | 0.0886 | 0.235 | 0.0192 | 0.0753 |
| 71.2 | A | 0.0438 | 0.388 | 0.0019 | 0.0361 |
| 73.0 | A | 0.1397 | 0.229 | 0.0611 | 0.0759 |
| 75.1 | A | 0.1491 | 0.159 | 0.0156 | 0.0530 |
| 76.4 | A | 0.1645 | 0.248 | -0.0061 | 0.1278 |
| 78.9 | A | 0.0244 | 0.299 | -0.0050 | 0.0130 |
| 79.9 | A | 0.2044 | 0.416 | 0.2077 | 0.2207 |
| 82.2 | A | 0.1395 | 0.334 | 0.0475 | 0.1256 |
| 82.7 | A | 0.1864 | 0.352 | -0.1385 | 0.1560 |
| 87.1 | A | 0.0717 | 0.387 | -0.0301 | 0.0542 |
| 88.7 | A | 0.1005 | 0.239 | -0.0018 | 0.0513 |
| 91.9 | A | 0.1577 | 0.344 | -0.0438 | 0.0861 |
| 94.2 | A | 0.1569 | 0.648 | 0.0303 | 0.2226 |
| 97.2 | A | 0.1600 | 0.184 | 0.0073 | 0.0384 |
| 98.7 | A | 0.1068 | 0.390 | -0.0015 | 0.0589 |
| 101.5 | A | 0.1864 | 0.459 | 0.0154 | 0.1587 |
| 102.7 | A | 0.0613 | 0.669 | 0.0097 | 0.0608 |
| 104.7 | A | 0.1885 | 0.224 | 0.0040 | 0.0490 |
| 107.9 | A | 0.1618 | 0.717 | -0.0683 | 0.1621 |
| 110.4 | A | 0.1383 | 0.187 | 0.0132 | 0.0384 |
| 112.6 | A | 0.0316 | 0.566 | -0.0005 | 0.0310 |
| 113.5 | A | 0.1790 | 0.411 | 0.0172 | 0.1215 |
| 116.7 | A | 0.1069 | 0.822 | -0.0142 | 0.1079 |
| 119.7 | A | 0.0621 | 0.286 | 0.0208 | 0.0208 |
| 122.4 | A | 0.0531 | 0.637 | 0.0093 | 0.0431 |
| 124.5 | A | 0.0476 | 0.344 | -0.0004 | 0.0166 |
| 125.9 | A | 0.0961 | 0.190 | -0.0034 | 0.0144 |
| 129.2 | A | 0.1864 | 0.171 | 0.0215 | 0.0215 |
| 129.9 | A | 0.3319 | 0.216 | -0.0381 | 0.0496 |
| 130.8 | A | 0.2593 | 0.262 | -0.0156 | 0.0705 |
| 133.7 | A | 0.1868 | 0.427 | 0.0034 | 0.0593 |
| 135.0 | A | 0.1370 | 0.377 | 0.0225 | 0.0409 |
| 135.6 | A | 0.0728 | 0.187 | -0.0079 | 0.0079 |
| 136.4 | A | 0.2204 | 0.356 | -0.0206 | 0.0380 |
| 138.4 | A | 0.1842 | 0.448 | -0.0788 | 0.0788 |
| 142.9 | A | 0.2950 | 0.515 | 0.0383 | 0.1115 |
| 143.3 | A | 0.0849 | 0.391 | 0.0166 | 0.0294 |
| 147.5 | A | 0.1770 | 0.280 | 0.0376 | 0.0376 |
| 148.4 | A | 0.1567 | 0.333 | 0.0303 | 0.0354 |
| 151.8 | A | 0.0391 | 0.367 | -0.0094 | 0.0094 |
| 152.7 | A | 0.0369 | 0.861 | 0.0058 | 0.0167 |
| 156.9 | A | 0.1100 | 0.485 | 0.0132 | 0.0285 |
| 157.7 | A | 0.1565 | 0.344 | 0.0169 | 0.0328 |
| 160.8 | A | 0.2695 | 0.492 | 0.0174 | 0.0732 |
| 162.5 | A | 0.2714 | 0.297 | 0.0083 | 0.0425 |
| 163.9 | A | 0.1839 | 0.306 | 0.0214 | 0.0224 |
| 165.8 | A | 0.0452 | 0.489 | -0.0048 | 0.0150 |
| 167.1 | A | 0.1082 | 0.397 | 0.0084 | 0.0321 |
| 168.2 | A | 0.3401 | 0.140 | 0.0036 | 0.0326 |
| 170.8 | A | 0.1605 | 0.587 | -0.0393 | 0.0446 |
| 172.6 | A | 0.1173 | 0.527 | -0.0096 | 0.0303 |
| 174.5 | A | 0.1251 | 0.465 | -0.0124 | 0.0372 |
| 176.8 | A | 0.2169 | 0.753 | 0.0046 | 0.1111 |
| 178.9 | A | 0.2147 | 0.648 | -0.0183 | 0.0787 |
| 180.7 | A | 0.1273 | 0.625 | -0.0166 | 0.0529 |
| 183.2 | A | 0.1718 | 0.643 | -0.0080 | 0.0619 |
| 186.3 | A | 0.1696 | 0.309 | -0.0216 | 0.0216 |
| 187.5 | A | 0.2718 | 0.470 | 0.0637 | 0.0637 |
| 188.6 | A | 0.3044 | 0.430 | 0.0604 | 0.0604 |
| 190.8 | A | 0.2063 | 0.214 | 0.0026 | 0.0232 |
| 191.5 | A | 0.3342 | 0.470 | -0.0025 | 0.0847 |
| 193.8 | A | 0.1179 | 0.292 | -0.0017 | 0.0129 |
| 196.3 | A | 0.4458 | 0.586 | -0.1266 | 0.1266 |
| 198.0 | A | 0.4721 | 0.550 | 0.1242 | 0.1242 |
| 199.7 | A | 0.2103 | 0.481 | 0.0302 | 0.0302 |
| 202.0 | A | 0.2115 | 0.383 | 0.0101 | 0.0329 |
| 203.2 | A | 0.1716 | 0.587 | -0.0230 | 0.0316 |
| 204.0 | A | 0.3135 | 0.303 | 0.0161 | 0.0261 |
| 206.3 | A | 0.2572 | 0.512 | 0.0352 | 0.0352 |
| 208.9 | A | 0.4263 | 0.328 | 0.0523 | 0.0523 |
| 210.3 | A | 0.3351 | 0.402 | -0.0205 | 0.0467 |
| 211.0 | A | 0.3328 | 0.438 | 0.0002 | 0.0380 |
| 213.5 | A | 0.1615 | 0.304 | 0.0072 | 0.0209 |
| 216.4 | A | 0.1586 | 0.511 | -0.0009 | 0.0280 |
| 218.6 | A | 0.5885 | 0.373 | -0.0005 | 0.0507 |
| 221.7 | A | 0.2014 | 0.695 | 0.0008 | 0.0341 |
| 228.6 | A | 0.4674 | 0.433 | 0.0491 | 0.0491 |
| 230.5 | A | 0.3937 | 0.280 | -0.0049 | 0.0235 |
| 233.0 | A | 0.7157 | 0.299 | 0.0293 | 0.0610 |
| 233.4 | A | 0.7780 | 0.459 | 0.0126 | 0.0977 |
| 235.9 | A | 0.3608 | 0.249 | 0.0069 | 0.0117 |
| 237.7 | A | 0.5398 | 0.375 | 0.0254 | 0.0322 |
| 238.9 | A | 0.3480 | 0.590 | 0.0022 | 0.0438 |
| 239.6 | A | 0.6312 | 0.302 | 0.0039 | 0.0400 |
| 243.3 | A | 0.7180 | 0.088 | 0.0037 | 0.0160 |
| 246.0 | A | 0.2698 | 0.437 | -0.0048 | 0.0221 |
| 248.0 | A | 0.3557 | 0.355 | -0.0294 | 0.0294 |
| 250.7 | A | 0.2293 | 0.899 | -0.0032 | 0.0404 |
| 253.1 | A | 0.5529 | 0.471 | 0.0476 | 0.0476 |
| 254.1 | A | 0.4253 | 0.193 | 0.0007 | 0.0226 |
| 256.0 | A | 0.1437 | 0.536 | 0.0192 | 0.0192 |
| 257.5 | A | 0.1747 | 0.509 | -0.0159 | 0.0159 |
| 259.3 | A | 0.1610 | 0.420 | 0.0041 | 0.0100 |
| 260.7 | A | 0.2429 | 0.697 | -0.0003 | 0.0465 |
| 262.9 | A | 0.5871 | 0.249 | 0.0091 | 0.0311 |
| 263.6 | A | 0.7518 | 0.400 | 0.0005 | 0.0602 |
| 265.6 | A | 0.4294 | 0.262 | -0.0014 | 0.0371 |
| 269.0 | A | 0.3220 | 0.306 | 0.0014 | 0.0203 |
| 269.9 | A | 0.2446 | 0.343 | 0.0038 | 0.0156 |
| 271.1 | A | 0.3610 | 0.382 | -0.0147 | 0.0316 |
| 273.4 | A | 0.4294 | 0.554 | 0.0031 | 0.0629 |
| 276.7 | A | 0.4376 | 0.244 | -0.0075 | 0.0181 |
| 278.5 | A | 0.1632 | 0.331 | 0.0012 | 0.0124 |
| 285.2 | A | 0.1913 | 0.255 | 0.0005 | 0.0130 |
| 289.4 | A | 0.4855 | 0.655 | 0.0459 | 0.0525 |
| 290.6 | A | 0.3723 | 0.350 | -0.0022 | 0.0194 |
| 295.9 | A | 0.1045 | 0.487 | 0.0080 | 0.0080 |
| 298.8 | A | 0.1180 | 0.393 | 0.0007 | 0.0099 |
| 299.4 | A | 0.4368 | 1.190 | 0.0422 | 0.0999 |
| 310.2 | A | 0.4010 | 0.461 | 0.0291 | 0.0291 |
| 318.7 | A | 0.1534 | 0.982 | -0.0171 | 0.0242 |
| 319.6 | A | 0.2008 | 0.551 | -0.0021 | 0.0141 |
| 322.6 | A | 0.2026 | 1.114 | -0.0062 | 0.0315 |
| 326.1 | A | 0.4702 | 0.301 | 0.0223 | 0.0236 |
| 330.4 | A | 0.1479 | 0.847 | 0.0199 | 0.0199 |
| 331.0 | A | 0.1566 | 0.279 | -0.0023 | 0.0037 |
| 340.4 | A | 0.3022 | 0.310 | 0.0144 | 0.0144 |
| 345.2 | A | 0.2708 | 0.766 | 0.0019 | 0.0328 |
| 347.1 | A | 0.3717 | 0.988 | 0.0325 | 0.0405 |
| 349.1 | A | 0.2000 | 0.390 | 0.0003 | 0.0155 |
| 365.9 | A | 0.0534 | 0.424 | -0.0011 | 0.0026 |
| 369.0 | A | 0.1183 | 0.431 | 0.0056 | 0.0056 |
| 372.4 | A | 0.2259 | 0.274 | -0.0021 | 0.0095 |
| 380.4 | A | 0.2185 | 0.175 | -0.0007 | 0.0037 |
| 412.2 | A | 0.0788 | 0.559 | -0.0003 | 0.0032 |
| 424.7 | A | 0.0740 | 0.372 | 0.0017 | 0.0020 |
| 431.1 | A | 0.0664 | 0.425 | 0.0001 | 0.0017 |
| 436.9 | A | 0.0180 | 0.490 | -0.0004 | 0.0006 |
| 441.4 | A | 0.2231 | 0.575 | 0.0001 | 0.0078 |
| 451.1 | A | 0.1262 | 0.526 | -0.0008 | 0.0036 |
| 466.8 | A | 0.6893 | 0.409 | -0.0001 | 0.0182 |
| 467.9 | A | 0.3235 | 0.368 | -0.0008 | 0.0064 |
| 489.7 | A | 0.1615 | 1.013 | 0.0093 | 0.0141 |
| 501.7 | A | 0.4897 | 0.408 | -0.0012 | 0.0119 |
| 518.8 | A | 0.0212 | 0.862 | -0.0002 | 0.0006 |
| 545.9 | A | 0.2483 | 0.199 | 0.0000 | 0.0022 |
| 549.7 | A | 0.0443 | 0.715 | 0.0014 | 0.0014 |
| 553.6 | A | 0.1370 | 0.458 | -0.0003 | 0.0029 |
| 555.0 | A | 0.4939 | 0.157 | 0.0000 | 0.0030 |
| 559.7 | A | 0.3294 | 0.644 | 0.0017 | 0.0120 |
| 565.8 | A | 0.2011 | 0.672 | -0.0004 | 0.0061 |
| 567.3 | A | 0.3993 | 0.345 | 0.0017 | 0.0050 |
| 573.1 | A | 0.0910 | 0.481 | -0.0007 | 0.0018 |
| 581.1 | A | 0.1751 | 1.811 | -0.0076 | 0.0155 |
| 597.3 | A | 0.4712 | 0.235 | -0.0001 | 0.0045 |
| 607.5 | A | 0.3978 | 3.237 | -0.0386 | 0.0509 |
| 646.5 | A | 1.5351 | 1.159 | 0.0408 | 0.0500 |
| 652.9 | A | 1.1094 | 0.863 | 0.0447 | 0.0447 |
| 655.2 | A | 1.1588 | 0.996 | 0.0014 | 0.0555 |
| 668.6 | A | 0.7423 | 0.769 | 0.0009 | 0.0206 |
| 672.5 | A | 1.2077 | 0.861 | 0.0086 | 0.0400 |
| 675.9 | A | 0.2415 | 0.453 | 0.0001 | 0.0038 |
| 678.6 | A | 0.2305 | 0.417 | 0.0001 | 0.0022 |
| 688.3 | A | 0.9271 | 0.876 | 0.0173 | 0.0338 |
| 692.4 | A | 0.6645 | 0.560 | 0.0063 | 0.0119 |
| 696.8 | A | 0.8435 | 0.630 | 0.0029 | 0.0138 |
| 701.8 | A | 1.0883 | 0.877 | 0.0146 | 0.0324 |
| 704.8 | A | 0.7908 | 0.519 | 0.0009 | 0.0098 |
| 719.0 | A | 0.4069 | 0.535 | 0.0012 | 0.0054 |
| 730.3 | A | 0.3198 | 0.404 | -0.0001 | 0.0033 |
| 734.3 | A | 0.2505 | 0.558 | 0.0007 | 0.0041 |
| 734.7 | A | 0.1259 | 0.473 | 0.0001 | 0.0019 |
| 748.0 | A | 0.2588 | 0.187 | -0.0002 | 0.0011 |
| 755.6 | A | 0.3172 | 0.525 | 0.0023 | 0.0043 |
| 761.0 | A | 0.2558 | 0.537 | -0.0010 | 0.0025 |
| 768.6 | A | 1.1001 | 0.410 | -0.0003 | 0.0114 |
| 773.3 | A | 0.4821 | 0.796 | 0.0015 | 0.0156 |
| 784.3 | A | 0.2671 | 0.667 | -0.0018 | 0.0031 |
| 793.1 | A | 0.4853 | 0.481 | 0.0040 | 0.0056 |
| 800.5 | A | 1.5726 | 0.679 | -0.0001 | 0.0247 |

Together with the electrons' part, the tensor at zero strain is:

```
-1.280  -0.064   0.267
 0.090   1.387  -0.293
-0.066   0.014   0.018
-0.065  -0.107  -0.022
 0.099   0.008  -0.076
-0.052   0.140  -0.008
```

So r₂₂ is 0.304 from the electrons plus 1.084 from the ions, or 1.387 pm/V. The bound on d gives an error of 0.019, an error of 0.502 Å² in each atom's Raman slopes 0.182, the tests of the frequencies 0.002 and the error of ε∞ 0.020, which is 0.184 in quadrature. A slow field also strains the crystal, which adds a part that isn't included. The light's frequency is taken as zero.

The error bars are numerical, and rounded up. They leave out the functional's own error, which is usually the larger, and all effects of temperature.
